# The defects' optical transitions: CaCu5P4O16, polymorph F2

The nominal charges in CaCu5P4O16 are Ca +2, Cu +2, P +5 and O -2.

Light moves an electron faster than the atoms can follow. So a defect absorbs at its level's distance from a band plus the energy by which its new charge then relaxes, and emits at that distance less the relaxation of its old one. Each of those relaxation energies needs one charge calculated with the atoms where the other charge had left them.

The supercell of 104 atoms, the settings of VASP's r²SCAN+rVV10+U, the formation energy and the crystal's chemical potentials are those of the native point defects. There the perfect cell's energy was −937.6138 eV, and the band edges gave E_v = 2.654 eV and a gap of 2.41 eV.

In such a cell the atoms screen the old charge q′, and only the electrons screen the new one, q. A unit charge's images cost 0.0403 eV with the electronic permittivity (as DFT gave it for the dielectric response, with principal values of 3.02, 3.10 and 3.42) and -0.0068 eV with the static one, so the relaxed atoms hold a charge p = −q′(1 − -0.0068/0.0403). After Gake, Kumagai, Freysoldt and Oba, the correction is then the old charge's own, less 0.0403(q′ + p)², plus 0.0403(q + p)², less (q + p)C + (q − q′)C′. C is the constant by which the sudden change of potential at the far atoms differs from a point charge's, and C′ is the old charge's such constant, from its table. That point charge is put on the atom with the largest share of the orbital, if that is over a quarter, and otherwise on the defect. A transition's error bar has those two constants' scatter and the two states' change with k. Levels in the gap were taken with common defects first. The list needn't be complete, and some of its defects may be rare.

## The Cu vacancy (−1/−2)

Among the native defects, the two relaxed states gave these values.

| State | E_defect − E_perfect (eV) | Far atoms' constant (V) | E_corr (eV) | E_f against the pure elements, at E_F = 0 (eV) |
|---|---|---|---|---|
| Cu vacancy at −1 | 17.164 | 0.168 | 0.162 | 5.25 |
| Cu vacancy at −2 | 20.865 | 0.109 | 0.191 | 6.33 |

At charge −1, with the atoms of charge −2, VASP ended with these iterations and levels, in eV.

```
       N       E                     dE             d eps       ncg     rms          rms(c)
...
DAV:  13    -0.920050378554E+03   -0.15361E-01   -0.12918E-01  2472   0.189E+00    0.159E+00
DAV:  14    -0.920076822403E+03   -0.26444E-01   -0.98879E-02  2592   0.226E+00    0.812E-01
DAV:  15    -0.920081867466E+03   -0.50451E-02   -0.41877E-02  2136   0.108E+00    0.476E-01
DAV:  16    -0.920082621227E+03   -0.75376E-03   -0.24095E-02  2448   0.104E+00    0.240E-01
DAV:  17    -0.920083395027E+03   -0.77380E-03   -0.11800E-02  2120   0.555E-01    0.148E-01
DAV:  18    -0.920083276533E+03    0.11849E-03   -0.58803E-04   856   0.382E-01
   1 F= -.92008328E+03 E0= -.92008328E+03  d E =-.176163E-11  mag=    -0.0001

  free  energy   TOTEN  =      -920.08327653 eV
  energy  without entropy=     -920.08327653  energy(sigma->0) =     -920.08327653

 spin component 1
 k-point     1 :       0.2300   -0.2300    0.4170
  band No.  band energies     occupation
    352       2.0890      1.00000
    353       2.1430      1.00000
    354       2.1876      1.00000
    355       2.3007      1.00000
    356       2.4013      1.00000
    357       2.4307      1.00000
    358       4.5662      0.00000
    359       4.7898      0.00000
    360       4.8358      0.00000
    361       4.8788      0.00000
    362       4.9180      0.00000
    363       4.9830      0.00000
 spin component 2
 k-point     1 :       0.2300   -0.2300    0.4170
  band No.  band energies     occupation
    352       2.1066      1.00000
    353       2.1784      1.00000
    354       2.2020      1.00000
    355       2.2527      1.00000
    356       2.2680      1.00000
    357       2.4631      1.00000
    358       2.6756      0.00000
    359       4.7340      0.00000
    360       4.9125      0.00000
    361       4.9686      0.00000
    362       4.9879      0.00000
    363       5.0586      0.00000
```

This single point took 5 min of wall time on 16 CPU cores. Its potentials at the atoms were these, and are compared with those of the old charge's relaxed cell. Its atoms are O 1 to 64, P 65 to 80, Ca 81 to 84 and Cu 85 to 103.

```
       1 -75.2388       2 -75.7024       3 -74.6954       4 -75.2289       5 -74.5602
       6 -74.7713       7 -74.9228       8 -74.7366       9 -75.6482      10 -74.8442
      11 -75.1591      12 -75.6046      13 -75.5037      14 -74.7777      15 -75.5286
      16 -75.8705      17 -75.2926      18 -75.1685      19 -74.8905      20 -75.0714
      21 -75.2827      22 -75.9115      23 -75.1862      24 -74.8119      25 -75.9365
      26 -75.1997      27 -75.5874      28 -75.0513      29 -75.5337      30 -75.5575
      31 -75.5344      32 -75.2079      33 -75.2220      34 -75.7292      35 -74.6960
      36 -75.5752      37 -75.1928      38 -75.8622      39 -74.9207      40 -74.5470
      41 -75.6530      42 -74.8119      43 -75.1698      44 -75.5657      45 -75.5094
      46 -75.3250      47 -75.1394      48 -74.6689      49 -75.2321      50 -75.1771
      51 -74.9075      52 -75.0508      53 -75.2974      54 -75.9205      55 -75.1576
      56 -74.8137      57 -75.9255      58 -75.1761      59 -75.5861      60 -75.0676
      61 -75.4805      62 -75.5585      63 -75.5336      64 -75.2045      65 -89.3238
      66 -89.4985      67 -89.2362      68 -89.4606      69 -89.6808      70 -89.7210
      71 -89.3923      72 -89.4158      73 -89.1386      74 -89.4917      75 -89.0076
      76 -89.4640      77 -89.6727      78 -89.7067      79 -89.3970      80 -89.3937
      81 -48.0899      82 -48.1138      83 -48.1249      84 -48.1066      85 -73.3220
      86 -73.6890      87 -73.3873      88 -73.5586      89 -73.3914      90 -73.2497
      91 -73.3547      92 -73.4890      93 -73.4978      94 -73.4304      95 -73.2036
      96 -73.4185      97 -73.2749      98 -73.3920      99 -73.2674     100 -73.3743
     101 -73.4825     102 -73.4734     103 -73.4180
```

Here p = 2.340, and C = 0.106 V with a scatter of 0.148 V, so the correction is 0.191 − 0.0403 × (0.340)² + 0.0403 × (1.340)² − (1.340)(0.106) − (+1)(0.109) = +0.007 eV. Charge −1 then relaxes by (−920.0833 + (0.007)) − (−920.4494 + (0.162)) = 0.21 eV. At these atoms the hole is spread widely enough to count as a band's, so the defect's own relaxation energy may be larger than this.

At charge −2, with the atoms of charge −1, VASP ended with these iterations and levels, in eV.

```
       N       E                     dE             d eps       ncg     rms          rms(c)
...
DAV:  21    -0.916560869891E+03    0.43460E-02   -0.72047E-03  2280   0.682E-01    0.181E+00
DAV:  22    -0.916555588823E+03    0.52811E-02   -0.24022E-03  1592   0.996E-01    0.909E-01
DAV:  23    -0.916556737132E+03   -0.11483E-02   -0.54695E-03  2064   0.736E-01    0.117E+00
DAV:  24    -0.916556670556E+03    0.66576E-04   -0.40747E-03  1904   0.467E-01    0.310E-01
DAV:  25    -0.916556990971E+03   -0.32042E-03   -0.51359E-04   856   0.207E-01    0.346E-01
DAV:  26    -0.916556787013E+03    0.20396E-03   -0.75050E-04   856   0.258E-01
   1 F= -.91655679E+03 E0= -.91655241E+03  d E =-.875743E-02  mag=     1.0000

  free  energy   TOTEN  =      -916.55678701 eV
  energy  without entropy=     -916.54802958  energy(sigma->0) =     -916.55240830

 spin component 1
 k-point     1 :       0.2300   -0.2300    0.4170
  band No.  band energies     occupation
    353       3.4239      1.00000
    354       3.4731      1.00000
    355       3.5853      1.00000
    356       3.6760      1.00000
    357       3.8346      1.00000
    358       3.9190      0.99736
    359       3.9979      0.00264
    360       4.0751      0.00000
    361       4.5284      0.00000
    362       4.5863      0.00000
    363       5.1396      0.00000
    364       5.2366      0.00000
 spin component 2
 k-point     1 :       0.2300   -0.2300    0.4170
  band No.  band energies     occupation
    352       3.4999      1.00000
    353       3.5677      1.00000
    354       3.6225      1.00000
    355       3.6964      1.00000
    356       3.9618      1.00000
    357       4.2219      0.77293
    358       4.2431      0.22707
    359       4.3242      0.00000
    360       4.5799      0.00000
    361       4.6677      0.00000
    362       4.9487      0.00000
    363       5.0127      0.00000
```

This single point took 14 min of wall time on 16 CPU cores. Its potentials at the atoms were these, and are compared with those of the old charge's relaxed cell. Its atoms are O 1 to 64, P 65 to 80, Ca 81 to 84 and Cu 85 to 103.

```
       1 -75.5532       2 -75.8097       3 -75.2066       4 -74.1362       5 -72.9374
       6 -72.9815       7 -74.4559       8 -73.3954       9 -75.7660      10 -73.2896
      11 -75.0517      12 -74.9810      13 -75.9262      14 -72.8688      15 -74.5421
      16 -74.1695      17 -75.3979      18 -75.5688      19 -74.6464      20 -76.1284
      21 -76.1648      22 -76.8129      23 -76.0488      24 -75.5268      25 -76.3705
      26 -76.2840      27 -76.2373      28 -75.9439      29 -75.1921      30 -76.6702
      31 -76.2245      32 -76.2370      33 -75.5460      34 -75.8290      35 -75.2054
      36 -74.3648      37 -73.4066      38 -74.1992      39 -74.4561      40 -73.2594
      41 -75.7620      42 -73.1717      43 -75.0242      44 -74.9730      45 -75.9516
      46 -73.4645      47 -74.2505      48 -72.9446      49 -75.4375      50 -75.5710
      51 -74.6703      52 -76.1266      53 -76.1509      54 -76.8323      55 -76.0243
      56 -75.5193      57 -76.3298      58 -76.2692      59 -76.2713      60 -75.8933
      61 -75.1571      62 -76.6140      63 -76.2168      64 -76.2246      65 -87.7930
      66 -89.2291      67 -87.8699      68 -89.8235      69 -90.7439      70 -90.4258
      71 -90.2338      72 -89.3900      73 -87.5995      74 -89.2186      75 -87.6379
      76 -89.8314      77 -90.7297      78 -90.4267      79 -90.2247      80 -89.3942
      81 -48.9372      82 -49.2064      83 -48.9728      84 -49.2026      85 -72.0488
      86 -71.8732      87 -72.7788      88 -71.9405      89 -73.5035      90 -73.6951
      91 -73.4778      92 -74.4500      93 -73.8649      94 -73.0043      95 -71.7963
      96 -72.7988      97 -71.7328      98 -73.4904      99 -73.7117     100 -73.5041
     101 -74.4594     102 -73.8576     103 -72.9912
```

Here p = 1.170, and C = −0.221 V with a scatter of 1.325 V, so the correction is 0.162 − 0.0403 × (0.170)² + 0.0403 × (−0.830)² − (−0.830)(−0.221) − (−1)(0.168) = +0.173 eV. Charge −2 then relaxes by (−916.5524 + (0.173)) − (−916.7488 + (0.191)) = 0.18 eV.

The level is the difference of the two formation energies, 6.33 − (5.25) = 1.08 eV above the valence band. A sudden run had partly filled orbitals, so its energies are doubtful, and there is no band shape. A carrier spread out at the other charge's atoms, so the marked energies may be only bounds, with no band shape.

| The carrier comes from or goes to the | Zero-phonon line (eV) | Absorption (eV) | Emission (eV) | Width at 300 K (eV) |
|---|---|---|---|---|
| conduction band | 2.41 − 1.08 = 1.34 | 1.34 + 0.21 = 1.55 ± 0.32 or more | 1.34 − 0.18 = 1.16 ± 1.13 |  |
| valence band | 1.08 | 1.08 + 0.18 = 1.26 ± 1.13 | 1.08 − 0.21 = 0.86 ± 0.32 or less |  |

## The O vacancy (+1/0)

Among the native defects, the two relaxed states gave these values.

| State | E_defect − E_perfect (eV) | Far atoms' constant (V) | E_corr (eV) | E_f against the pure elements, at E_F = 0 (eV) |
|---|---|---|---|---|
| O vacancy at +1 | 6.656 | 0.077 | −0.084 | 3.55 |
| O vacancy at 0 | 10.228 | 0.000 | 0.000 | 4.55 |

At charge +1, with the atoms of charge 0, VASP ended with these iterations and levels, in eV.

```
       N       E                     dE             d eps       ncg     rms          rms(c)
...
DAV:  23    -0.930260708301E+03   -0.21240E-03   -0.13140E-03  1392   0.148E-01    0.614E-01
DAV:  24    -0.930260679156E+03    0.29145E-04   -0.79792E-03   864   0.314E-01    0.539E-01
DAV:  25    -0.930260969925E+03   -0.29077E-03   -0.27672E-03  1616   0.211E-01    0.430E-01
DAV:  26    -0.930260693909E+03    0.27602E-03   -0.25024E-04   872   0.116E-01    0.157E-01
DAV:  27    -0.930260994771E+03   -0.30086E-03   -0.44415E-04   840   0.731E-02    0.643E-02
DAV:  28    -0.930261121264E+03   -0.12649E-03   -0.23643E-04   800   0.625E-02
   1 F= -.93026112E+03 E0= -.93025567E+03  d E =-.109094E-01  mag=     0.9999

  free  energy   TOTEN  =      -930.26112126 eV
  energy  without entropy=     -930.25021185  energy(sigma->0) =     -930.25566656

 spin component 1
 k-point     1 :       0.2300   -0.2300    0.4170
  band No.  band energies     occupation
    354       2.2380      1.00000
    355       2.2562      1.00000
    356       2.3256      1.00000
    357       2.4032      1.00000
    358       2.5144      1.00000
    359       2.6532      0.60248
    360       2.6606      0.39752
    361       4.1771      0.00000
    362       5.1113      0.00000
    363       5.1547      0.00000
    364       5.2177      0.00000
    365       5.2301      0.00000
 spin component 2
 k-point     1 :       0.2300   -0.2300    0.4170
  band No.  band energies     occupation
    353       2.2495      1.00000
    354       2.3717      1.00000
    355       2.4230      1.00000
    356       2.5221      1.00000
    357       2.5450      1.00000
    358       2.7878      1.00000
    359       3.7662      0.00000
    360       4.2858      0.00000
    361       4.6629      0.00000
    362       4.7407      0.00000
    363       5.0995      0.00000
    364       5.1185      0.00000
```

This single point took 8 min of wall time on 16 CPU cores. Its potentials at the atoms were these, and are compared with those of the old charge's relaxed cell. Its atoms are O 1 to 63, P 64 to 79, Ca 80 to 83 and Cu 84 to 103.

```
       1 -75.0662       2 -75.5336       3 -74.5475       4 -75.3039       5 -75.1225
       6 -75.5589       7 -74.5982       8 -74.7605       9 -75.5203      10 -74.5324
      11 -75.0638      12 -75.2787      13 -75.2021      14 -74.9424      15 -75.6974
      16 -75.5540      17 -76.2064      18 -75.8886      19 -75.2546      20 -74.5749
      21 -74.7205      22 -75.3070      23 -75.2388      24 -74.2550      25 -76.7616
      26 -74.6043      27 -75.8865      28 -74.9665      29 -75.5644      30 -74.8977
      31 -75.0472      32 -74.6932      33 -75.0713      34 -75.5341      35 -74.5603
      36 -75.2889      37 -75.2255      38 -75.5334      39 -74.5942      40 -74.7931
      41 -75.5122      42 -74.5314      43 -75.0767      44 -75.3018      45 -75.1913
      46 -74.9378      47 -75.5109      48 -75.5185      49 -75.9555      50 -75.7391
      51 -74.5850      52 -74.7338      53 -75.3037      54 -75.2147      55 -74.2481
      56 -76.0495      57 -74.6515      58 -75.6026      59 -75.2218      60 -76.3284
      61 -74.9958      62 -75.0661      63 -74.6561      64 -89.1997      65 -89.2329
      66 -89.4093      67 -89.1949      68 -89.0610      69 -89.9326      70 -88.8184
      71 -89.8627      72 -89.2050      73 -89.2343      74 -89.4017      75 -89.1891
      76 -89.0997      77 -89.6670      78 -88.8082      79 -89.8686      80 -48.0512
      81 -47.5656      82 -48.2197      83 -47.6280      84 -73.2374      85 -73.2265
      86 -73.1563      87 -73.1121      88 -73.2633      89 -73.0816      90 -72.8624
      91 -72.8901      92 -74.1070      93 -74.0750      94 -73.5710      95 -73.2321
      96 -73.1426      97 -73.0671      98 -73.2655      99 -73.0725     100 -72.8660
     101 -72.8657     102 -73.8146     103 -73.6114
```

Here p = 0.000, and C = 0.174 V with a scatter of 0.690 V, so the correction is 0.000 − 0.0403 × (0.000)² + 0.0403 × (1.000)² − (1.000)(0.174) − (+1)(0.000) = −0.133 eV. Charge +1 then relaxes by (−930.2557 + (−0.133)) − (−930.9579 + (−0.084)) = 0.65 eV. At these atoms the hole is spread widely enough to count as a band's, so the defect's own relaxation energy may be larger than this.

At charge 0, with the atoms of charge +1, VASP ended with these iterations and levels, in eV.

```
       N       E                     dE             d eps       ncg     rms          rms(c)
...
DAV:  18    -0.926393821216E+03   -0.72302E-02   -0.20401E-02  2704   0.132E+00    0.209E+00
DAV:  19    -0.926390367913E+03    0.34533E-02   -0.19448E-02  2280   0.125E+00    0.931E-01
DAV:  20    -0.926391116464E+03   -0.74855E-03   -0.76221E-03  2424   0.100E+00    0.760E-01
DAV:  21    -0.926391629274E+03   -0.51281E-03   -0.77662E-03  2280   0.819E-01    0.581E-01
DAV:  22    -0.926391643993E+03   -0.14719E-04   -0.21484E-03  1768   0.474E-01    0.357E-01
DAV:  23    -0.926391484805E+03    0.15919E-03   -0.48956E-04   912   0.483E-01
   1 F= -.92639148E+03 E0= -.92638674E+03  d E =-.949183E-02  mag=    -0.0001

  free  energy   TOTEN  =      -926.39148481 eV
  energy  without entropy=     -926.38199298  energy(sigma->0) =     -926.38673889

 spin component 1
 k-point     1 :       0.2300   -0.2300    0.4170
  band No.  band energies     occupation
    354       2.2837      1.00000
    355       2.3321      1.00000
    356       2.4411      1.00000
    357       2.4590      1.00000
    358       2.6835      1.00000
    359       4.9487      0.77779
    360       4.9746      0.14291
    361       4.9795      0.07930
    362       5.0372      0.00000
    363       5.0620      0.00000
    364       5.0896      0.00000
    365       5.1103      0.00000
 spin component 2
 k-point     1 :       0.2300   -0.2300    0.4170
  band No.  band energies     occupation
    354       2.2482      1.00000
    355       2.2569      1.00000
    356       2.3287      1.00000
    357       2.4773      1.00000
    358       2.5901      1.00000
    359       3.5125      1.00000
    360       4.8492      0.00000
    361       4.9155      0.00000
    362       4.9291      0.00000
    363       4.9990      0.00000
    364       5.0735      0.00000
    365       5.1115      0.00000
```

This single point took 4 min of wall time on 16 CPU cores. Its potentials at the atoms were these, and are compared with those of the old charge's relaxed cell. Its atoms are O 1 to 63, P 64 to 79, Ca 80 to 83 and Cu 84 to 103.

```
       1 -75.1476       2 -75.6525       3 -74.7657       4 -75.5136       5 -75.0383
       6 -75.5738       7 -74.7160       8 -74.3597       9 -75.6402      10 -74.7985
      11 -75.1339      12 -75.4479      13 -75.5196      14 -75.1077      15 -75.0001
      16 -75.5553      17 -75.2972      18 -74.8593      19 -74.6966      20 -75.0459
      21 -75.3156      22 -75.9579      23 -74.9417      24 -74.8621      25 -75.4086
      26 -75.1177      27 -75.2733      28 -74.7561      29 -75.1779      30 -75.5340
      31 -75.5476      32 -75.2793      33 -75.1214      34 -75.6738      35 -74.7817
      36 -75.5425      37 -75.2021      38 -75.6061      39 -74.7157      40 -74.4818
      41 -75.6642      42 -74.7993      43 -75.1437      44 -75.4972      45 -75.5286
      46 -75.1076      47 -75.2420      48 -75.6229      49 -75.1364      50 -74.5229
      51 -75.0397      52 -75.2923      53 -75.9898      54 -74.7814      55 -74.8387
      56 -75.3789      57 -75.1122      58 -74.6673      59 -74.8019      60 -75.4363
      61 -75.5972      62 -75.5741      63 -75.2537      64 -89.4117      65 -89.3912
      66 -89.1351      67 -89.4266      68 -89.6616      69 -89.3060      70 -89.4197
      71 -89.1766      72 -89.3889      73 -89.4024      74 -89.2918      75 -89.4188
      76 -89.6849      77 -89.1347      78 -89.3986      79 -88.6341      80 -47.9472
      81 -47.9935      82 -47.8843      83 -48.0534      84 -73.0001      85 -73.2731
      86 -73.0961      87 -73.3121      88 -73.3462      89 -73.0136      90 -73.4121
      91 -73.2964      92 -73.2710      93 -71.8902      94 -73.1130      95 -73.2643
      96 -73.1221      97 -73.3063      98 -73.3472      99 -73.0472     100 -73.4174
     101 -73.2867     102 -71.4576     103 -72.9344
```

Here p = −1.170, and C = −0.134 V with a scatter of 0.424 V, so the correction is −0.084 − 0.0403 × (−0.170)² + 0.0403 × (−1.170)² − (−1.170)(−0.134) − (−1)(0.077) = −0.110 eV. Charge 0 then relaxes by (−926.3867 + (−0.110)) − (−927.3859 + (0.000)) = 0.89 eV. At these atoms the electron is spread widely enough to count as a band's, so the defect's own relaxation energy may be larger than this.

The level is the difference of the two formation energies, 4.55 − (3.55) = 1.00 eV above the valence band. A carrier spread out at the other charge's atoms, so the marked energies may be only bounds, with no band shape.

| The carrier comes from or goes to the | Zero-phonon line (eV) | Absorption (eV) | Emission (eV) | Width at 300 K (eV) |
|---|---|---|---|---|
| conduction band | 2.41 − 1.00 = 1.41 | 1.41 + 0.65 = 2.06 ± 0.69 or more | 1.41 − 0.89 = 0.52 ± 0.52 or less |  |
| valence band | 1.00 | 1.00 + 0.89 = 1.89 ± 0.52 or more | 1.00 − 0.65 = 0.35 ± 0.69 or less |  |

## Limits

Only two points fix each parabola, so a large change of structure is described roughly. No transition's strength was calculated, nor the rate at which it would pass without light, so these are where bands would lie and not how bright they would be. An absorption above the gap would be hidden by the crystal's own. The error bars leave out the cell's size and the functional. The Ca vacancy (−1/−2) and Ca interstitial (+2/+1) are left out, as the orbital that would be filled or emptied is centred far from the defect. The Ca interstitial (+1/0) is left out, as one of the two states has partly filled orbitals.
